# Powder patterns and thermal motion: Na2Li2TiSiF12, polymorph F2

DFT here is VASP in r²SCAN+rVV10.

The nominal charges in Na2Li2TiSiF12 are Na +1, Li +1, Ti +4, Si +4 and F -1.

Conventional cell of polymorph F2 at 300 K, from DFT's static cell and the learned potential's expansion by zero-point and thermal motion together
Polymorph F2's values are those of ordering S19 (C2, 54 atoms) alone. It stands for 98% of the weight at 300 K, which is its own and that of any other orderings that weren't calculated and are assigned to it. It is periodic, so disorder among the sites isn't included.
| Space group | a (Å) | b | c | α (°) | β | γ |
| --- | --- | --- | --- | --- | --- | --- |
| C2 | 15.122 | 8.736 | 10.823 | 90.0 | 117.8 | 90.0 |

Its highest X-ray peaks from 2θ = 3.1° to 70°, simulated for a wavelength of 1.5406 Å and lines 0.12° wide, each given by the reflection that adds the most at its top, and how far the learned potential's own cell would shift that
| h k l | d (Å) | 2θ (°) | Peak's height (highest = 100) | Shift in 2θ (°) |
| --- | --- | --- | --- | --- |
| 0 0 2 | 4.785 | 18.53 | 41 | −0.20 |
| 0 2 1 | 3.974 | 22.36 | 100 | −0.10 |
| 0 2 2 | 3.226 | 27.63 | 85 | −0.18 |
| 3 3 1 | 2.230 | 40.41 | 92 | −0.19 |
| 3 3 3 | 1.735 | 52.72 | 60 | −0.39 |
| 9 3 −3 | 1.455 | 63.91 | 25 | −0.21 |

Mean square displacements in F2 at 300 K, in the learned potential (Å²)
| Li | F | Na | Si | Ti |
| --- | --- | --- | --- | --- |
| 0.0195 | 0.0158 | 0.0160 | 0.0097 | 0.0101 |

Limits and warnings
Texture, absorption, anomalous scattering and diffuse scattering are left out.
Each ordering is periodic, so lines that come only from its order would be weaker, broader or absent in a disordered sample.
For Li in F2 48% of the rms force isn't harmonic at 300 K, so that element's motion is rough from there.
No separate long-range electric term is added to the phonons, so the splitting of longitudinal from transverse optical modes is missing at Γ and rough near it.
